# Powder patterns and thermal motion: Be6Si2SeCl24, polymorph S10

DFT here is VASP in r²SCAN+rVV10.

The nominal charges in Be6Si2SeCl24 are Be +2, Si +4, Se +4 and Cl -1.

Conventional cell of polymorph S10 in DFT, without thermal expansion
| Space group | a (Å) | b | c | α (°) | β | γ |
| --- | --- | --- | --- | --- | --- | --- |
| P1 | 6.139 | 9.642 | 14.151 | 76.5 | 85.8 | 82.4 |

Its highest X-ray peaks from 2θ = 3.1° to 70°, simulated for a wavelength of 1.5406 Å and lines 0.12° wide, each given by the reflection that adds the most at its top, and how far the learned potential's own cell would shift that
| h k l | d (Å) | 2θ (°) | Peak's height (highest = 100) | Shift in 2θ (°) |
| --- | --- | --- | --- | --- |
| 0 2 0 | 4.656 | 19.05 | 84 | −0.11 |
| 2 0 1 | 2.997 | 29.79 | 97 | 0.03 |
| 0 2 −3 | 2.950 | 30.27 | 100 | −0.04 |
| 1 3 2 | 2.934 | 30.44 | 82 | −0.07 |
| −1 1 4 | 2.916 | 30.64 | 82 | −0.03 |
| 1 1 5 | 2.638 | 33.96 | 85 | 0.12 |

Mean square displacements in S10 at 300 K, in the learned potential (Å²)
| Be | Si | Cl | Se |
| --- | --- | --- | --- |
| 0.0305 | 0.0352 | 0.0486 | 0.0379 |

Limits and warnings
Texture, absorption, anomalous scattering and diffuse scattering are left out.
No thermal expansion could be calculated for S10, so its cell is the static one, and a warm sample's lines would shift.
With the force constants interpolated between the supercell's own wave vectors, S10 has imaginary modes down to 0.10i THz, which are left out of any sum that meets them. At q = (−1/28, 1/14, 1/14) in the conventional cell's reciprocal axes, interpolation gives 0.10i THz, and a supercell that holds that wave vector gives 0.15 THz. So that mode is an artefact of the interpolation.
In S10 57% of the rms force at 600 K isn't harmonic, so its values at that temperature and above are rough.
For Cl in S10 46% of the rms force isn't harmonic at 300 K, so that element's motion is rough from there.
No separate long-range electric term is added to the phonons, so the splitting of longitudinal from transverse optical modes is missing at Γ and rough near it.
